# A search for the first reaction for S98: K2NaCa6Ta6Tl2CuO24

Its self-consistent runs, the preliminary ones and those for corrections included. Energies and band edges depend on the cutoff and k-points, and different programs and functionals share no zero
| Program | Functional | Cutoff (eV) | Cell | Å³/atom | k-points | Energy (eV) | Pressure (GPa) | Largest force (eV/Å) |
| --- | --- | --- | --- | --- | --- | --- | --- | --- |
| VASP | r2scan+rvv10 (spin) | 500 | Tl4O2 | 23.968 | 8 | −226.03587 |  | 0.0510 |
| VASP | r2scan+rvv10 | 600 | Tl4O2 | 22.494 | 8 | −226.08005 | −0.036 | 0.0064 |
| VASP | r2scan+rvv10 | 600 | Tl4O2 | 22.494 | 21 | −226.05243 | 0.114 | 0.0413 |
| VASP | r2scan+rvv10 (spin) | 500 | Ca16Ta8O36 | 12.750 | 5 | −1004.24759 |  | 0.1351 |
| VASP | r2scan+rvv10 | 600 | Ca16Ta8O36 | 12.610 | 4 | −1004.37283 | 0.014 | 0.0121 |
| VASP | r2scan+rvv10 | 600 | Ca16Ta8O36 | 12.610 | 12 | −1004.37769 | 0.016 | 0.0121 |
| VASP | r2scan+rvv10 (spin) | 500 | Tl2Cu4O4 | 15.017 | 11 | −177.37062 |  | 0.2411 |
| VASP | r2scan+rvv10 (spin) | 600 | Tl2Cu4O4 | 14.679 | 11 | −177.37450 | 0.060 | 0.0044 |
| VASP | r2scan+rvv10 (spin) | 600 | Tl2Cu4O4 | 14.679 | 42 | −177.37638 | −0.035 | 0.0053 |
| VASP | r2scan+rvv10 | 500 | Tl2Cu4O4 | 14.679 | 17 | −176.92687 |  | 0.1198 |
| VASP | r2scan+rvv10 (spin) | 500 | Tl2Cu4O4 | 14.679 | 17 | −177.39944 |  | 0.0069 |
| VASP | r2scan+rvv10 (spin) | 500 | Tl2Cu4O4 | 14.679 | 17 | −177.36654 |  | 0.0417 |
| VASP | r2scan+rvv10 (spin) | 500 | Tl4Cu8O8 | 14.679 | 14 | −354.81322 |  | 0.0878 |
| VASP | r2scan+rvv10 (spin) | 500 | Tl2Cu4O4 | 14.679 | 18 | −177.39836 |  | 0.0083 |
| VASP | r2scan+rvv10 (spin) | 500 | Tl4Cu8O8 | 14.679 | 12 | −354.79166 |  | 0.0118 |
| VASP | r2scan+rvv10 (spin) | 500 | Tl4Cu8O8 | 14.679 | 12 | −354.74129 |  | 0.0342 |
| VASP | r2scan+rvv10 (spin) | 600 | Tl4Cu8O8 | 14.679 | 24 | −354.77456 | −0.076 | 0.0884 |
| VASP | r2scan+rvv10 (spin) | 500 | K1Ta1O3 | 12.738 | 10 | −91.10489 |  | 0.0000 |
| VASP | r2scan+rvv10 | 600 | K1Ta1O3 | 12.627 | 8 | −91.10720 | 0.061 | 0.0000 |
| VASP | r2scan+rvv10 | 600 | K1Ta1O3 | 12.627 | 28 | −91.11709 | 0.030 | 0.0000 |
| VASP | r2scan+rvv10 (spin) | 500 | Na4Ta4O12 | 11.699 | 10 | −344.12343 |  | 0.0369 |
| VASP | r2scan+rvv10 | 600 | Na4Ta4O12 | 11.554 | 8 | −344.09941 | 0.116 | 0.0099 |
| VASP | r2scan+rvv10 | 600 | Na4Ta4O12 | 11.554 | 26 | −344.13750 | 0.097 | 0.0139 |
| VASP | r2scan+rvv10 (spin) | 500 | Cu2O2 | 10.677 | 42 | −35.73753 |  | 0.0055 |
| VASP | r2scan+rvv10 (spin) | 600 | Cu2O2 | 10.638 | 57 | −35.72753 | −0.049 | 0.0028 |
| VASP | r2scan+rvv10 | 500 | Cu2O2 | 10.638 | 86 | −35.61277 |  | 0.0047 |
| VASP | r2scan+rvv10 (spin) | 500 | Cu2O2 | 10.638 | 86 | −35.73979 |  | 0.0046 |
| VASP | r2scan+rvv10 (spin) | 500 | Cu2O2 | 10.638 | 86 | −35.78829 |  | 0.0045 |
| VASP | r2scan+rvv10 (spin) | 500 | Cu4O4 | 10.638 | 48 | −71.57899 |  | 0.0021 |
| VASP | r2scan+rvv10 (spin) | 500 | Cu4O4 | 10.638 | 48 | −71.57279 |  | 0.0023 |
| VASP | r2scan+rvv10 (spin) | 500 | Cu4O4 | 10.638 | 50 | −71.60525 |  | 0.1669 |
| VASP | r2scan+rvv10 (spin) | 500 | Cu2O2 | 10.638 | 95 | −35.73916 |  | 0.0037 |
| VASP | r2scan+rvv10 (spin) | 500 | Cu8O8 | 10.638 | 24 | −143.19532 |  | 0.0030 |
| VASP | r2scan+rvv10 (spin) | 500 | Cu4O4 | 10.638 | 44 | −71.63943 |  | 0.0031 |
| VASP | r2scan+rvv10 (spin) | 500 | Cu2O2 | 10.638 | 88 | −35.73871 |  | 0.0046 |
| VASP | r2scan+rvv10 (spin) | 600 | Cu4O4 | 10.656 | 21 | −71.61366 | 0.122 | 0.0061 |
| VASP | r2scan+rvv10 | 600 | Cu2O2 | 10.624 | 57 | −35.60777 | −0.077 | 0.0116 |
| VASP | r2scan+rvv10 (spin) | 600 | Cu4O4 | 10.656 | 58 | −71.61335 | −0.025 | 0.0073 |
| VASP | r2scan+rvv10 | 600 | Cu2O2 | 10.624 | 728 | −35.60752 | −0.065 | 0.0120 |
| VASP | r2scan+rvv10 (spin) | 500 | Tl16O24 | 14.914 | 3 | −1013.53063 |  | 0.0730 |
| VASP | r2scan+rvv10 | 600 | Tl16O24 | 14.783 | 4 | −1013.46541 | 0.061 | 0.0037 |
| VASP | r2scan+rvv10 | 600 | Tl16O24 | 14.783 | 11 | −1013.44477 | 0.025 | 0.0058 |
| VASP | r2scan+rvv10 (spin) | 500 | Tl8O6 | 20.018 | 8 | −466.07399 |  | 0.1276 |
| VASP | r2scan+rvv10 | 600 | Tl8O6 | 19.392 | 6 | −466.10870 | 0.030 | 0.0057 |
| VASP | r2scan+rvv10 | 600 | Tl8O6 | 19.392 | 28 | −466.11165 | −0.001 | 0.0156 |
| VASP | r2scan+rvv10 (spin) | 500 | Ca2Cu6O8 | 10.588 | 6 | −155.70255 |  | 0.0000 |
| VASP | r2scan+rvv10 (spin) | 600 | Ca2Cu6O8 | 10.516 | 8 | −155.74130 | 0.075 | 0.0000 |
| VASP | r2scan+rvv10 (spin) | 600 | Ca2Cu6O8 | 10.529 | 8 | −155.74133 | −0.113 | 0.0000 |
| VASP | r2scan+rvv10 | 500 | Ca2Cu6O8 | 10.516 | 10 | −155.71009 |  | 0.0000 |
| VASP | r2scan+rvv10 (spin) | 500 | Ca2Cu6O8 | 10.516 | 10 | −155.77975 |  | 0.0000 |
| VASP | r2scan+rvv10 (spin) | 500 | Ca2Cu6O8 | 10.516 | 19 | −155.83328 |  | 0.1565 |
| VASP | r2scan+rvv10 (spin) | 500 | Ca2Cu6O8 | 10.516 | 18 | −155.94418 |  | 0.0673 |
| VASP | r2scan+rvv10 (spin) | 500 | Ca4Cu12O16 | 10.516 | 14 | −312.07894 |  | 0.1385 |
| VASP | r2scan+rvv10 (spin) | 500 | Ca2Cu6O8 | 10.516 | 14 | −155.77015 |  | 0.0000 |
| VASP | r2scan+rvv10 (spin) | 600 | Ca4Cu12O16 | 10.546 | 6 | −312.03425 | 0.079 | 0.0325 |
| VASP | r2scan+rvv10 (spin) | 600 | Ca4Cu12O16 | 10.546 | 14 | −312.03439 | −0.037 | 0.0334 |
| VASP | r2scan+rvv10 (spin) | 500 | Ca10Ta8O30 | 12.393 | 4 | −858.03264 |  | 0.1322 |
| VASP | r2scan+rvv10 | 600 | Ca10Ta8O30 | 12.301 | 3 | −858.10806 | 0.037 | 0.0063 |
| VASP | r2scan+rvv10 | 600 | Ca10Ta8O30 | 12.301 | 7 | −858.11537 | 0.011 | 0.0047 |
| VASP | r2scan+rvv10 (spin) | 500 | Ca2Tl4O8 | 13.879 | 11 | −301.72810 |  | 0.0408 |
| VASP | r2scan+rvv10 | 600 | Ca2Tl4O8 | 13.720 | 11 | −301.73600 | 0.022 | 0.0021 |
| VASP | r2scan+rvv10 | 600 | Ca2Tl4O8 | 13.720 | 28 | −301.74327 | 0.048 | 0.0055 |
| VASP | r2scan+rvv10 (spin) | 500 | Na1Tl1O2 | 13.390 | 16 | −72.49632 |  | 0.0264 |
| VASP | r2scan+rvv10 | 600 | Na1Tl1O2 | 13.206 | 10 | −72.49498 | 0.094 | 0.0036 |
| VASP | r2scan+rvv10 | 600 | Na1Tl1O2 | 13.206 | 48 | −72.49736 | 0.095 | 0.0053 |
| VASP | r2scan+rvv10 (spin) | 500 | Cu2O2 | 10.639 | 27 | −35.74220 |  | 0.0000 |
| VASP | r2scan+rvv10 (spin) | 600 | Cu2O2 | 10.641 | 42 | −35.72756 | 0.002 | 0.0000 |
| VASP | r2scan+rvv10 | 500 | Cu2O2 | 10.641 | 62 | −35.61375 |  | 0.0000 |
| VASP | r2scan+rvv10 (spin) | 500 | Cu2O2 | 10.641 | 62 | −35.74087 |  | 0.0000 |
| VASP | r2scan+rvv10 (spin) | 500 | Cu2O2 | 10.641 | 62 | −35.78934 |  | 0.0000 |
| VASP | r2scan+rvv10 (spin) | 500 | Cu4O4 | 10.641 | 36 | −71.57478 |  | 0.0000 |
| VASP | r2scan+rvv10 (spin) | 500 | Cu4O4 | 10.641 | 48 | −71.60812 |  | 0.1668 |
| VASP | r2scan+rvv10 (spin) | 500 | Cu2O2 | 10.641 | 80 | −35.74063 |  | 0.0000 |
| VASP | r2scan+rvv10 (spin) | 500 | Cu4O4 | 10.641 | 32 | −71.64009 |  | 0.0002 |
| VASP | r2scan+rvv10 (spin) | 500 | Cu2O2 | 10.641 | 64 | −35.73967 |  | 0.0000 |
| VASP | r2scan+rvv10 (spin) | 500 | Cu8O8 | 10.641 | 18 | −143.19284 |  | 0.0000 |
| VASP | r2scan+rvv10 (spin) | 600 | Cu4O4 | 10.657 | 17 | −71.61222 | −0.003 | 0.0031 |
| VASP | r2scan+rvv10 | 600 | Cu2O2 | 10.623 | 42 | −35.60782 | −0.082 | 0.0000 |
| VASP | r2scan+rvv10 | 600 | Cu2O2 | 10.623 | 392 | −35.60747 | −0.024 | 0.0000 |
| VASP | r2scan+rvv10 (spin) | 500 | Ca8Ta8O28 | 12.816 | 6 | −809.16134 |  | 0.2239 |
| VASP | r2scan+rvv10 | 600 | Ca8Ta8O28 | 12.630 | 4 | −809.29240 | 0.009 | 0.0111 |
| VASP | r2scan+rvv10 | 600 | Ca8Ta8O28 | 12.630 | 18 | −809.29394 | 0.020 | 0.0137 |
